# A shear to the peak of the stress for F1-7: Mn5Co3F26

Its self-consistent runs, the preliminary ones and those for corrections included. Energies and band edges depend on the cutoff and k-points, and different programs and functionals share no zero
| Program | Functional | Cutoff (eV) | Cell | Å³/atom | k-points | Energy (eV) | Pressure (GPa) | Largest force (eV/Å) |
| --- | --- | --- | --- | --- | --- | --- | --- | --- |
| Our DFT code | r2scan+rvv10 (spin) | 500 | Co3Mn5F26 | 11.431 | 16 | −55963.05693 | −0.158 | 0.2442 |
| Our DFT code | r2scan+rvv10 (spin) | 500 | Co3Mn5F26 | 11.291 | 26 | −55963.08457 | −0.003 | 0.0009 |
| Our DFT code | r2scan+rvv10 (spin) | 500 | Co3Mn5F26 | 11.291 | 68 | −55963.08455 | −0.003 | 0.0009 |
| Our DFT code | r2scan+rvv10 (spin) | 500 | Co3Mn5F26 | 11.291 | 58 | −55963.08460 | −0.003 | 0.0009 |
| Our DFT code | r2scan+rvv10 (spin) | 500 | Co3Mn5F26 | 11.291 | 51 | −55963.08060 | 0.057 | 0.0013 |
| Our DFT code | r2scan+rvv10 (spin) | 500 | Co3Mn5F26 | 11.404 | 51 | −55963.06926 | −0.512 | 0.0017 |
| Our DFT code | r2scan+rvv10 (spin) | 500 | Co3Mn5F26 | 11.404 | 51 | −55963.07250 | −0.349 | 0.0018 |
| Our DFT code | r2scan+rvv10 (spin) | 500 | Co3Mn5F26 | 11.404 | 51 | −55963.07219 | −0.205 | 0.0016 |
| Our DFT code | r2scan+rvv10 (spin) | 500 | Co3Mn5F26 | 11.291 | 51 | −55963.07246 | 0.071 | 0.0009 |
| Our DFT code | r2scan+rvv10 (spin) | 500 | Co3Mn5F26 | 11.291 | 51 | −55963.07783 | 0.065 | 0.0012 |
| Our DFT code | r2scan+rvv10 (spin) | 500 | Co3Mn5F26 | 11.304 | 51 | −55963.08074 | −0.002 | 0.0014 |
| Our DFT code | r2scan+rvv10 (spin) | 500 | Co3Mn5F26 | 11.343 | 51 | −55963.02189 | 0.084 | 0.0004 |
| Our DFT code | r2scan+rvv10 (spin) | 500 | Co3Mn5F26 | 11.379 | 51 | −55963.02274 | −0.006 | 0.0012 |
| Our DFT code | r2scan+rvv10 (spin) | 500 | Co3Mn5F26 | 11.377 | 51 | −55963.02273 | 0.001 | 0.0017 |
| Our DFT code | r2scan+rvv10 (spin) | 500 | Co3Mn5F26 | 11.474 | 51 | −55962.85144 | 0.154 | 0.0018 |
| Our DFT code | r2scan+rvv10 (spin) | 500 | Co3Mn5F26 | 11.530 | 51 | −55962.85948 | 0.060 | 0.0012 |
| Our DFT code | r2scan+rvv10 (spin) | 500 | Co3Mn5F26 | 11.581 | 51 | −55962.86288 | 0.033 | 0.0009 |
| Our DFT code | r2scan+rvv10 (spin) | 500 | Co3Mn5F26 | 11.611 | 51 | −55962.86322 | 0.008 | 0.0016 |
| Our DFT code | r2scan+rvv10 (spin) | 500 | Co3Mn5F26 | 11.620 | 51 | −55962.86325 | 0.002 | 0.0012 |
| Our DFT code | r2scan+rvv10 (spin) | 500 | Co3Mn5F26 | 11.863 | 51 | −55962.82189 | −0.258 | 0.0010 |
| Our DFT code | r2scan+rvv10 (spin) | 500 | Co3Mn5F26 | 11.873 | 51 | −55962.82758 | 0.006 | 0.0019 |
| Our DFT code | r2scan+rvv10 (spin) | 500 | Co3Mn5F26 | 11.841 | 51 | −55962.82844 | −0.026 | 0.0015 |
| Our DFT code | r2scan+rvv10 (spin) | 500 | Co3Mn5F26 | 11.829 | 51 | −55962.82846 | −0.011 | 0.0018 |
| Our DFT code | r2scan+rvv10 (spin) | 500 | Co3Mn5F26 | 11.822 | 51 | −55962.82848 | −0.001 | 0.0011 |
| Our DFT code | r2scan+rvv10 (spin) | 500 | Co3Mn5F26 | 11.818 | 51 | −55962.82849 | 0.014 | 0.0018 |
| Our DFT code | r2scan+rvv10 (spin) | 500 | Co3Mn5F26 | 11.822 | 51 | −55962.82848 | −0.000 | 0.0015 |
| Our DFT code | r2scan+rvv10 (spin) | 500 | Co3Mn5F26 | 11.499 | 51 | −55962.94665 | −0.047 | 0.0017 |
| Our DFT code | r2scan+rvv10 (spin) | 500 | Co3Mn5F26 | 11.479 | 51 | −55962.94830 | −0.031 | 0.0015 |
| Our DFT code | r2scan+rvv10 (spin) | 500 | Co3Mn5F26 | 11.456 | 51 | −55962.94891 | 0.002 | 0.0014 |
| Our DFT code | r2scan+rvv10 (spin) | 500 | Co3Mn5F26 | 11.742 | 51 | −55962.81796 | −0.055 | 0.0013 |
| Our DFT code | r2scan+rvv10 (spin) | 500 | Co3Mn5F26 | 11.888 | 51 | −55962.82639 | 0.081 | 0.0007 |
| Our DFT code | r2scan+rvv10 (spin) | 500 | Co3Mn5F26 | 11.875 | 51 | −55962.82800 | −0.003 | 0.0015 |
| Our DFT code | r2scan+rvv10 (spin) | 500 | Co3Mn5F26 | 11.877 | 51 | −55962.82802 | −0.002 | 0.0015 |
| Our DFT code | r2scan+rvv10 (spin) | 500 | Co3Mn5F26 | 11.875 | 51 | −55962.82802 | 0.004 | 0.0011 |
| Our DFT code | r2scan+rvv10 (spin) | 500 | Co3Mn5F26 | 11.876 | 51 | −55962.82802 | −0.005 | 0.0020 |
| Our DFT code | r2scan+rvv10 (spin) | 500 | Co3Mn5F26 | 11.876 | 51 | −55962.82802 | 0.001 | 0.0008 |
| Our DFT code | r2scan+rvv10 (spin) | 500 | Co3Mn5F26 | 11.416 | 51 | −55962.98873 | −0.009 | 0.0014 |
| Our DFT code | r2scan+rvv10 (spin) | 500 | Co3Mn5F26 | 11.413 | 51 | −55962.98873 | 0.002 | 0.0015 |
| Our DFT code | r2scan+rvv10 (spin) | 500 | Co3Mn5F26 | 11.538 | 51 | −55962.90467 | −0.017 | 0.0016 |
| Our DFT code | r2scan+rvv10 (spin) | 500 | Co3Mn5F26 | 11.522 | 51 | −55962.90518 | −0.008 | 0.0011 |
| Our DFT code | r2scan+rvv10 (spin) | 500 | Co3Mn5F26 | 11.516 | 51 | −55962.90522 | −0.007 | 0.0015 |
